# Tests for magnetic moments: Ca5Mg4H14S2

The nominal charges in Ca5Mg4H14S2 are Ca +2, Mg +2, H -1 and S -2.

Our DFT code, spin-polarised r²SCAN, polymorph F3 (state F3-1), seeded moments: parallel (some lines and columns)
Crystal: 50 atoms, lattice volume = 601.103 Å³
Starting moments: Σ|m| = 50 μB on 50 of 50 sites
SCF iter   1: F=-37682.465984 eV  dr2=6.81e1  M=2.756 μB ∫|m|=9.641 μB
SCF iter   2: F=-37718.305182 eV  dr2=3.27e1  M=0.242 μB ∫|m|=5.482 μB
SCF iter  10: F=-37734.103805 eV  dr2=4.87e-5  M=0.000 μB ∫|m|=0.297 μB
SCF iter  18: F=-37734.109316 eV  dr2=4.59e-11  M=0.000 μB ∫|m|=0.000 μB
SCF converged after 18 iterations
Magnetization: 0.0000 μB (116.0000 up, 116.0000 down)
Absolute magnetization: 0.0000 μB (∫|ρ↑−ρ↓|, with the PAW one-centre terms)
E sigma→0 (E₀):  -37734.109316 eV

Our DFT code, spin-polarised r²SCAN, polymorph F3 (state F3-1), seeded moments: opposed 1 (some lines and columns)
Crystal: 50 atoms, lattice volume = 601.103 Å³
Starting moments: Σ|m| = 50 μB on 50 of 50 sites
SCF iter   1: F=-37687.916805 eV  dr2=6.00e1  M=0.408 μB ∫|m|=10.018 μB
SCF iter   2: F=-37719.394551 eV  dr2=2.81e1  M=0.000 μB ∫|m|=6.311 μB
SCF iter  10: F=-37734.103867 eV  dr2=8.83e-5  M=0.000 μB ∫|m|=0.259 μB
SCF iter  18: F=-37734.109316 eV  dr2=5.36e-11  M=0.000 μB ∫|m|=0.000 μB
SCF converged after 18 iterations
Magnetization: 0.0000 μB (116.0000 up, 116.0000 down)
Absolute magnetization: 0.0001 μB (∫|ρ↑−ρ↓|, with the PAW one-centre terms)
E sigma→0 (E₀):  -37734.109316 eV

Our DFT code, spin-polarised r²SCAN, polymorph F3 (state F3-1), seeded moments: opposed 2 (some lines and columns)
Crystal: 50 atoms, lattice volume = 601.103 Å³
Starting moments: Σ|m| = 50 μB on 50 of 50 sites
SCF iter   1: F=-37688.377712 eV  dr2=5.97e1  M=-0.666 μB ∫|m|=9.925 μB
SCF iter   2: F=-37719.513410 eV  dr2=2.83e1  M=0.000 μB ∫|m|=6.183 μB
SCF iter  10: F=-37734.103686 eV  dr2=8.63e-5  M=0.000 μB ∫|m|=0.266 μB
SCF iter  18: F=-37734.109316 eV  dr2=4.22e-11  M=0.000 μB ∫|m|=0.000 μB
SCF converged after 18 iterations
Magnetization: 0.0000 μB (116.0000 up, 116.0000 down)
Absolute magnetization: 0.0001 μB (∫|ρ↑−ρ↓|, with the PAW one-centre terms)
E sigma→0 (E₀):  -37734.109316 eV

Our DFT code, spin-polarised r²SCAN, polymorph S152, seeded moments: parallel (some lines and columns)
Crystal: 50 atoms, lattice volume = 685.796 Å³
Starting moments: Σ|m| = 50 μB on 50 of 50 sites
SCF iter   1: F=-37717.494292 eV  dr2=2.63e1  M=0.667 μB ∫|m|=10.080 μB
SCF iter   2: F=-37728.701096 eV  dr2=1.66e1  M=0.000 μB ∫|m|=5.916 μB
SCF iter  10: F=-37733.827285 eV  dr2=5.19e-5  M=0.000 μB ∫|m|=0.318 μB
SCF iter  18: F=-37733.833505 eV  dr2=2.98e-11  M=0.000 μB ∫|m|=0.000 μB
SCF converged after 18 iterations
Magnetization: 0.0000 μB (116.0000 up, 116.0000 down)
Absolute magnetization: 0.0000 μB (∫|ρ↑−ρ↓|, with the PAW one-centre terms)
E sigma→0 (E₀):  -37733.833505 eV

Our DFT code, spin-polarised r²SCAN, polymorph S152, seeded moments: opposed 1 (some lines and columns)
Crystal: 50 atoms, lattice volume = 685.796 Å³
Starting moments: Σ|m| = 50 μB on 50 of 50 sites
SCF iter   1: F=-37716.897844 eV  dr2=2.48e1  M=0.000 μB ∫|m|=9.643 μB
SCF iter   2: F=-37727.164260 eV  dr2=1.58e1  M=0.000 μB ∫|m|=6.409 μB
SCF iter  10: F=-37733.827623 eV  dr2=8.07e-5  M=0.000 μB ∫|m|=0.269 μB
SCF iter  18: F=-37733.833505 eV  dr2=6.82e-11  M=0.000 μB ∫|m|=0.000 μB
SCF converged after 18 iterations
Magnetization: 0.0000 μB (116.0000 up, 116.0000 down)
Absolute magnetization: 0.0001 μB (∫|ρ↑−ρ↓|, with the PAW one-centre terms)
E sigma→0 (E₀):  -37733.833505 eV

Our DFT code, spin-polarised r²SCAN, polymorph S152, seeded moments: opposed 2 (some lines and columns)
Crystal: 50 atoms, lattice volume = 685.796 Å³
Starting moments: Σ|m| = 50 μB on 50 of 50 sites
SCF iter   1: F=-37717.030722 eV  dr2=2.49e1  M=0.000 μB ∫|m|=9.355 μB
SCF iter   2: F=-37727.206363 eV  dr2=1.58e1  M=0.000 μB ∫|m|=6.218 μB
SCF iter  10: F=-37733.827823 eV  dr2=7.77e-5  M=0.000 μB ∫|m|=0.264 μB
SCF iter  18: F=-37733.833505 eV  dr2=6.47e-11  M=0.000 μB ∫|m|=0.000 μB
SCF converged after 18 iterations
Magnetization: 0.0000 μB (116.0000 up, 116.0000 down)
Absolute magnetization: 0.0001 μB (∫|ρ↑−ρ↓|, with the PAW one-centre terms)
E sigma→0 (E₀):  -37733.833505 eV
